# Thermal conductivity of the lattice: Zn3Ga8Co, polymorph F2 (part 2 of 2)

Calculated in a learned interatomic potential, except where DFT or a functional is named.

Zn3Ga8Co is treated as an alloy, with no charges.

## Ordering F2-567

### How anharmonic it is

Six supercells were drawn at each temperature from the harmonic phonons' own distribution of displacements, with zero-point motion and without modes under 0.3 THz. The measure is the rms of the force that the harmonic constants miss, over the rms of the whole force. The test's supercell is smaller than the phonons', and has harmonic constants of its own. Perturbation theory is taken here to be rough where that passes 0.4.

| T (K) | All atoms | Co | Ga | Zn |
| --- | --- | --- | --- | --- |
| 100 | 0.213 | 0.153 | 0.216 | 0.255 |
| 300 | 0.374 | 0.274 | 0.375 | 0.436 |
| 600 | 0.537 | 0.341 | 0.536 | 0.623 |

### Third-order force constants

Each atom of the primitive cell was moved by ±0.03 Å along each axis, together with each atom within 5.59 Å of it, in a supercell of 96 atoms. That took 73,512 supercells. From the force F on a third atom, Φ = −[F(+,+) − F(+,−) − F(−,+) + F(−,−)]/(4h²), where h is the step. The constants were kept for the 45,576 ordered sets of three atoms, the first in the primitive cell, that all lie within that range of one another. They should not depend on the order of the three, and averaging over the orders changed them by 3.92%. They should also sum to zero over any one atom, since moving the whole crystal costs nothing. The cut-off breaks that rule slightly, and restoring it changed them by 1.92%.

### Widths

A mode decays into two others, or merges with one, at a rate given by the golden rule, and its width is that rate over 2π. The sum runs over a mesh of 96 wave vectors, of which 52 are distinct, with tetrahedra for the conservation of energy. Natural isotopes add a width that doesn't depend on temperature. Widths here are full widths in THz, and a lifetime is τ = 1/(2π × width). These are the optical modes at Γ. The rule fails for a mode that is wider than its frequency, and overstates the isotopes' width in a flat branch.

| Mode | THz | Width at 100 K | 300 K | 600 K | From isotopes | Lifetime at 300 K (ps) |
| --- | --- | --- | --- | --- | --- | --- |
| 4 | 0.59 | 0.0787 | 0.2499 | 0.5027 | 0.0000 | 0.637 |
| 5 | 0.80 | 0.0768 | 0.2428 | 0.4883 | 0.0001 | 0.655 |
| 6 | 0.89 | 0.0676 | 0.2175 | 0.4382 | 0.0001 | 0.732 |
| 7 | 0.99 | 0.0799 | 0.2574 | 0.5187 | 0.0001 | 0.618 |
| 8 | 1.03 | 0.0484 | 0.1560 | 0.3143 | 0.0001 | 1.02 |
| 9 | 1.14 | 0.0594 | 0.1924 | 0.3878 | 0.0001 | 0.827 |
| 10 | 1.15 | 0.0466 | 0.1505 | 0.3034 | 0.0001 | 1.06 |
| 11 | 1.18 | 0.0631 | 0.2038 | 0.4108 | 0.0001 | 0.780 |
| 12 | 1.28 | 0.0702 | 0.2240 | 0.4509 | 0.0002 | 0.710 |
| 13 | 1.33 | 0.0579 | 0.1855 | 0.3736 | 0.0002 | 0.857 |
| 14 | 1.39 | 0.0528 | 0.1672 | 0.3364 | 0.0002 | 0.951 |
| 15 | 1.41 | 0.0547 | 0.1772 | 0.3572 | 0.0003 | 0.897 |
| 16 | 1.49 | 0.0753 | 0.2397 | 0.4825 | 0.0005 | 0.663 |
| 17 | 1.51 | 0.0781 | 0.2503 | 0.5041 | 0.0003 | 0.635 |
| 18 | 1.55 | 0.0894 | 0.2830 | 0.5693 | 0.0003 | 0.562 |
| 19 | 1.59 | 0.0599 | 0.1922 | 0.3871 | 0.0004 | 0.826 |
| 20 | 1.62 | 0.0604 | 0.1961 | 0.3954 | 0.0005 | 0.810 |
| 21 | 1.64 | 0.0676 | 0.2191 | 0.4418 | 0.0003 | 0.725 |
| 22 | 1.68 | 0.0573 | 0.1831 | 0.3687 | 0.0004 | 0.867 |
| 23 | 1.73 | 0.0590 | 0.1921 | 0.3875 | 0.0003 | 0.827 |
| 24 | 1.75 | 0.0873 | 0.2771 | 0.5576 | 0.0006 | 0.573 |
| 25 | 1.78 | 0.0827 | 0.2657 | 0.5354 | 0.0005 | 0.598 |
| 26 | 1.84 | 0.0719 | 0.2316 | 0.4668 | 0.0007 | 0.685 |
| 27 | 1.85 | 0.0673 | 0.2167 | 0.4368 | 0.0005 | 0.733 |
| 28 | 1.91 | 0.0743 | 0.2393 | 0.4824 | 0.0010 | 0.662 |
| 29 | 1.95 | 0.0471 | 0.1539 | 0.3108 | 0.0010 | 1.03 |
| 30 | 1.98 | 0.0875 | 0.2820 | 0.5684 | 0.0004 | 0.564 |
| 31 | 2.04 | 0.0948 | 0.3071 | 0.6193 | 0.0006 | 0.517 |
| 32 | 2.05 | 0.0759 | 0.2416 | 0.4865 | 0.0007 | 0.657 |
| 33 | 2.14 | 0.0871 | 0.2767 | 0.5570 | 0.0011 | 0.573 |
| 34 | 2.15 | 0.0988 | 0.3166 | 0.6378 | 0.0007 | 0.502 |
| 35 | 2.19 | 0.0884 | 0.2818 | 0.5673 | 0.0008 | 0.563 |
| 36 | 2.27 | 0.0801 | 0.2565 | 0.5168 | 0.0007 | 0.619 |
| 37 | 2.30 | 0.0845 | 0.2734 | 0.5514 | 0.0008 | 0.580 |
| 38 | 2.33 | 0.0722 | 0.2341 | 0.4724 | 0.0011 | 0.676 |
| 39 | 2.36 | 0.0773 | 0.2472 | 0.4980 | 0.0008 | 0.642 |
| 40 | 2.40 | 0.1139 | 0.3597 | 0.7235 | 0.0013 | 0.441 |
| 41 | 2.40 | 0.1004 | 0.3218 | 0.6483 | 0.0011 | 0.493 |
| 42 | 2.53 | 0.0784 | 0.2502 | 0.5039 | 0.0010 | 0.633 |
| 43 | 2.61 | 0.0995 | 0.3123 | 0.6278 | 0.0007 | 0.508 |
| 44 | 2.62 | 0.0880 | 0.2810 | 0.5660 | 0.0010 | 0.564 |
| 45 | 2.64 | 0.1614 | 0.5048 | 1.0146 | 0.0008 | 0.315 |
| 46 | 2.72 | 0.1214 | 0.3823 | 0.7690 | 0.0012 | 0.415 |
| 47 | 2.75 | 0.0907 | 0.2918 | 0.5884 | 0.0008 | 0.544 |
| 48 | 2.83 | 0.1000 | 0.3197 | 0.6440 | 0.0014 | 0.496 |
| 49 | 2.88 | 0.0945 | 0.3054 | 0.6161 | 0.0011 | 0.519 |
| 50 | 2.96 | 0.0981 | 0.3135 | 0.6315 | 0.0012 | 0.506 |
| 51 | 2.98 | 0.1244 | 0.3912 | 0.7869 | 0.0011 | 0.406 |
| 52 | 3.03 | 0.1086 | 0.3461 | 0.6969 | 0.0013 | 0.458 |
| 53 | 3.06 | 0.1070 | 0.3401 | 0.6847 | 0.0012 | 0.466 |
| 54 | 3.07 | 0.0986 | 0.3107 | 0.6252 | 0.0010 | 0.511 |
| 55 | 3.10 | 0.1163 | 0.3668 | 0.7380 | 0.0007 | 0.433 |
| 56 | 3.14 | 0.0725 | 0.2295 | 0.4621 | 0.0006 | 0.692 |
| 57 | 3.19 | 0.1180 | 0.3732 | 0.7512 | 0.0016 | 0.425 |
| 58 | 3.21 | 0.1085 | 0.3436 | 0.6918 | 0.0013 | 0.461 |
| 59 | 3.28 | 0.1172 | 0.3659 | 0.7355 | 0.0009 | 0.434 |
| 60 | 3.30 | 0.0819 | 0.2580 | 0.5191 | 0.0010 | 0.615 |
| 61 | 3.32 | 0.1372 | 0.4319 | 0.8688 | 0.0016 | 0.367 |
| 62 | 3.41 | 0.0783 | 0.2477 | 0.4987 | 0.0016 | 0.638 |
| 63 | 3.45 | 0.0958 | 0.3009 | 0.6051 | 0.0015 | 0.526 |
| 64 | 3.46 | 0.1254 | 0.3907 | 0.7851 | 0.0024 | 0.405 |
| 65 | 3.53 | 0.1051 | 0.3386 | 0.6829 | 0.0007 | 0.469 |
| 66 | 3.54 | 0.1187 | 0.3707 | 0.7450 | 0.0025 | 0.427 |
| 67 | 3.56 | 0.0887 | 0.2791 | 0.5616 | 0.0010 | 0.568 |
| 68 | 3.59 | 0.1093 | 0.3413 | 0.6861 | 0.0009 | 0.465 |
| 69 | 3.61 | 0.1133 | 0.3564 | 0.7170 | 0.0022 | 0.444 |
| 70 | 3.73 | 0.1422 | 0.4420 | 0.8881 | 0.0024 | 0.358 |
| 71 | 3.78 | 0.1226 | 0.3813 | 0.7663 | 0.0008 | 0.416 |
| 72 | 3.81 | 0.1242 | 0.3834 | 0.7699 | 0.0007 | 0.414 |
| 73 | 3.84 | 0.1192 | 0.3732 | 0.7506 | 0.0023 | 0.424 |
| 74 | 3.88 | 0.1281 | 0.3929 | 0.7883 | 0.0027 | 0.402 |
| 75 | 3.94 | 0.1333 | 0.4117 | 0.8269 | 0.0019 | 0.385 |
| 76 | 3.97 | 0.0898 | 0.2818 | 0.5669 | 0.0015 | 0.562 |
| 77 | 4.01 | 0.1135 | 0.3530 | 0.7094 | 0.0018 | 0.449 |
| 78 | 4.04 | 0.1012 | 0.3093 | 0.6203 | 0.0022 | 0.511 |
| 79 | 4.07 | 0.0884 | 0.2742 | 0.5510 | 0.0021 | 0.576 |
| 80 | 4.08 | 0.1090 | 0.3377 | 0.6785 | 0.0025 | 0.468 |
| 81 | 4.10 | 0.1145 | 0.3478 | 0.6972 | 0.0022 | 0.455 |
| 82 | 4.16 | 0.1060 | 0.3286 | 0.6604 | 0.0008 | 0.483 |
| 83 | 4.18 | 0.1003 | 0.3071 | 0.6162 | 0.0013 | 0.516 |
| 84 | 4.23 | 0.1074 | 0.3290 | 0.6601 | 0.0013 | 0.482 |
| 85 | 4.29 | 0.1085 | 0.3331 | 0.6686 | 0.0008 | 0.477 |
| 86 | 4.34 | 0.1124 | 0.3463 | 0.6955 | 0.0008 | 0.459 |
| 87 | 4.41 | 0.1137 | 0.3475 | 0.6972 | 0.0011 | 0.456 |
| 88 | 4.45 | 0.1012 | 0.3122 | 0.6269 | 0.0014 | 0.508 |
| 89 | 4.46 | 0.0934 | 0.2892 | 0.5811 | 0.0018 | 0.547 |
| 90 | 4.55 | 0.1177 | 0.3575 | 0.7168 | 0.0015 | 0.443 |
| 91 | 4.64 | 0.1058 | 0.3172 | 0.6350 | 0.0023 | 0.498 |
| 92 | 4.68 | 0.1535 | 0.4556 | 0.9111 | 0.0027 | 0.347 |
| 93 | 4.77 | 0.1240 | 0.3631 | 0.7249 | 0.0024 | 0.435 |
| 94 | 4.81 | 0.1225 | 0.3638 | 0.7275 | 0.0023 | 0.435 |
| 95 | 4.85 | 0.1461 | 0.4272 | 0.8528 | 0.0031 | 0.370 |
| 96 | 4.91 | 0.1456 | 0.4279 | 0.8549 | 0.0056 | 0.367 |
| 97 | 4.95 | 0.1570 | 0.4566 | 0.9111 | 0.0037 | 0.346 |
| 98 | 5.01 | 0.1421 | 0.4151 | 0.8285 | 0.0043 | 0.380 |
| 99 | 5.06 | 0.1393 | 0.4045 | 0.8071 | 0.0038 | 0.390 |
| 100 | 5.08 | 0.1164 | 0.3404 | 0.6797 | 0.0055 | 0.460 |
| 101 | 5.11 | 0.1675 | 0.4824 | 0.9615 | 0.0034 | 0.328 |
| 102 | 5.15 | 0.1376 | 0.4058 | 0.8111 | 0.0048 | 0.388 |
| 103 | 5.17 | 0.1450 | 0.4193 | 0.8360 | 0.0073 | 0.373 |
| 104 | 5.19 | 0.1502 | 0.4378 | 0.8739 | 0.0028 | 0.361 |
| 105 | 5.23 | 0.1431 | 0.4133 | 0.8242 | 0.0038 | 0.382 |
| 106 | 5.33 | 0.1317 | 0.3775 | 0.7522 | 0.0057 | 0.415 |
| 107 | 5.38 | 0.1451 | 0.4171 | 0.8312 | 0.0048 | 0.377 |
| 108 | 5.42 | 0.1188 | 0.3408 | 0.6789 | 0.0043 | 0.461 |
| 109 | 5.44 | 0.1373 | 0.3914 | 0.7793 | 0.0026 | 0.404 |
| 110 | 5.53 | 0.1470 | 0.4141 | 0.8233 | 0.0091 | 0.376 |
| 111 | 5.55 | 0.1358 | 0.3812 | 0.7575 | 0.0047 | 0.413 |
| 112 | 5.57 | 0.1232 | 0.3495 | 0.6954 | 0.0025 | 0.452 |
| 113 | 5.69 | 0.1427 | 0.4042 | 0.8042 | 0.0091 | 0.385 |
| 114 | 5.74 | 0.1605 | 0.4485 | 0.8908 | 0.0177 | 0.341 |
| 115 | 5.75 | 0.1394 | 0.3928 | 0.7812 | 0.0119 | 0.393 |
| 116 | 5.84 | 0.1732 | 0.4841 | 0.9615 | 0.0060 | 0.325 |
| 117 | 5.89 | 0.1559 | 0.4387 | 0.8722 | 0.0140 | 0.352 |
| 118 | 5.93 | 0.1319 | 0.3736 | 0.7434 | 0.0016 | 0.424 |
| 119 | 5.99 | 0.1482 | 0.4163 | 0.8273 | 0.0019 | 0.381 |
| 120 | 6.11 | 0.1334 | 0.3729 | 0.7407 | 0.0021 | 0.424 |
| 121 | 6.20 | 0.1742 | 0.4797 | 0.9512 | 0.0035 | 0.329 |
| 122 | 6.35 | 0.1482 | 0.4090 | 0.8114 | 0.0132 | 0.377 |
| 123 | 6.44 | 0.1543 | 0.4228 | 0.8380 | 0.0067 | 0.371 |
| 124 | 6.47 | 0.1868 | 0.5048 | 0.9987 | 0.0178 | 0.305 |
| 125 | 6.53 | 0.1400 | 0.3829 | 0.7589 | 0.0116 | 0.403 |
| 126 | 6.61 | 0.2030 | 0.5479 | 1.0840 | 0.0032 | 0.289 |
| 127 | 6.63 | 0.1507 | 0.4065 | 0.8041 | 0.0226 | 0.371 |
| 128 | 6.81 | 0.1645 | 0.4420 | 0.8740 | 0.0004 | 0.360 |
| 129 | 6.96 | 0.1330 | 0.3575 | 0.7069 | 0.0007 | 0.444 |
| 130 | 7.08 | 0.1158 | 0.3089 | 0.6104 | 0.0012 | 0.513 |
| 131 | 7.18 | 0.1281 | 0.3372 | 0.6653 | 0.0007 | 0.471 |
| 132 | 7.41 | 0.1075 | 0.2817 | 0.5554 | 0.0045 | 0.556 |
| 133 | 7.44 | 0.1064 | 0.2774 | 0.5464 | 0.0000 | 0.574 |
| 134 | 7.58 | 0.1070 | 0.2738 | 0.5381 | 0.0013 | 0.579 |
| 135 | 7.67 | 0.1094 | 0.2797 | 0.5498 | 0.0030 | 0.563 |
| 136 | 7.80 | 0.1148 | 0.2956 | 0.5815 | 0.0029 | 0.533 |
| 137 | 7.96 | 0.1212 | 0.3026 | 0.5930 | 0.0040 | 0.519 |
| 138 | 8.03 | 0.1266 | 0.3207 | 0.6295 | 0.0070 | 0.486 |
| 139 | 8.10 | 0.1275 | 0.3213 | 0.6302 | 0.0004 | 0.495 |
| 140 | 8.38 | 0.1060 | 0.2630 | 0.5149 | 0.0112 | 0.580 |
| 141 | 8.47 | 0.0819 | 0.2023 | 0.3957 | 0.0121 | 0.743 |
| 142 | 8.58 | 0.1065 | 0.2613 | 0.5107 | 0.0403 | 0.528 |
| 143 | 8.70 | 0.0735 | 0.1805 | 0.3528 | 0.0100 | 0.836 |
| 144 | 8.74 | 0.1046 | 0.2553 | 0.4986 | 0.0025 | 0.617 |

Over the whole mesh at 300 K, with the branches numbered by frequency and the means weighted by heat capacity:

| Branch | Mean THz | Heat capacity (kJ/(m³ K)) | Mean speed (km/s) | Mean width (THz) | Particle conductivity (mW/(m K)) |
| --- | --- | --- | --- | --- | --- |
| 1 | 0.56 | 16.9 | 0.604 | 0.2019 | 4.9 |
| 2 | 0.71 | 16.9 | 0.575 | 0.1969 | 5.6 |
| 3 | 0.81 | 16.9 | 0.546 | 0.1750 | 6.2 |
| 4 | 0.89 | 17.1 | 0.450 | 0.1657 | 2.3 |
| 5 | 0.98 | 17.1 | 0.403 | 0.1669 | 1.5 |
| 6 | 1.03 | 17.1 | 0.412 | 0.1662 | 2.0 |
| 7 | 1.09 | 17.0 | 0.372 | 0.1687 | 1.2 |
| 8 | 1.15 | 17.0 | 0.363 | 0.1659 | 2.0 |
| 9 | 1.20 | 17.0 | 0.304 | 0.1662 | 0.7 |
| 10 | 1.26 | 17.0 | 0.342 | 0.1784 | 0.9 |
| 11 | 1.31 | 17.0 | 0.337 | 0.1830 | 0.8 |
| 12 | 1.36 | 17.0 | 0.316 | 0.1884 | 0.7 |
| 13 | 1.41 | 17.0 | 0.368 | 0.1836 | 1.4 |
| 14 | 1.45 | 17.0 | 0.329 | 0.1984 | 1.0 |
| 15 | 1.49 | 17.0 | 0.276 | 0.2107 | 0.5 |
| 16 | 1.53 | 17.0 | 0.235 | 0.2230 | 0.3 |
| 17 | 1.56 | 17.0 | 0.302 | 0.2174 | 0.9 |
| 18 | 1.60 | 17.0 | 0.206 | 0.2276 | 0.2 |
| 19 | 1.63 | 17.0 | 0.251 | 0.2221 | 0.5 |
| 20 | 1.67 | 17.0 | 0.204 | 0.2243 | 0.2 |
| 21 | 1.70 | 17.0 | 0.233 | 0.2254 | 0.3 |
| 22 | 1.74 | 17.0 | 0.268 | 0.2302 | 0.4 |
| 23 | 1.77 | 17.0 | 0.243 | 0.2367 | 0.3 |
| 24 | 1.81 | 17.0 | 0.279 | 0.2391 | 0.4 |
| 25 | 1.85 | 17.0 | 0.255 | 0.2407 | 0.3 |
| 26 | 1.89 | 17.0 | 0.291 | 0.2359 | 0.6 |
| 27 | 1.93 | 17.0 | 0.273 | 0.2439 | 0.3 |
| 28 | 1.96 | 17.0 | 0.236 | 0.2480 | 0.3 |
| 29 | 2.01 | 16.9 | 0.317 | 0.2376 | 0.8 |
| 30 | 2.04 | 16.9 | 0.323 | 0.2467 | 0.6 |
| 31 | 2.09 | 16.9 | 0.268 | 0.2530 | 0.4 |
| 32 | 2.12 | 16.9 | 0.282 | 0.2534 | 0.5 |
| 33 | 2.16 | 16.9 | 0.268 | 0.2629 | 0.3 |
| 34 | 2.20 | 16.9 | 0.280 | 0.2654 | 0.3 |
| 35 | 2.23 | 16.9 | 0.237 | 0.2750 | 0.3 |
| 36 | 2.27 | 16.9 | 0.250 | 0.2749 | 0.3 |
| 37 | 2.31 | 16.9 | 0.233 | 0.2768 | 0.2 |
| 38 | 2.35 | 16.9 | 0.238 | 0.2888 | 0.2 |
| 39 | 2.38 | 16.9 | 0.248 | 0.2949 | 0.3 |
| 40 | 2.42 | 16.9 | 0.260 | 0.2993 | 0.3 |
| 41 | 2.46 | 16.9 | 0.247 | 0.3099 | 0.2 |
| 42 | 2.50 | 16.9 | 0.287 | 0.3029 | 0.3 |
| 43 | 2.55 | 16.9 | 0.295 | 0.3014 | 0.4 |
| 44 | 2.59 | 16.8 | 0.317 | 0.3114 | 0.6 |
| 45 | 2.64 | 16.8 | 0.292 | 0.3171 | 0.4 |
| 46 | 2.69 | 16.8 | 0.298 | 0.3168 | 0.3 |
| 47 | 2.74 | 16.8 | 0.319 | 0.3261 | 0.5 |
| 48 | 2.79 | 16.8 | 0.321 | 0.3110 | 0.4 |
| 49 | 2.83 | 16.8 | 0.267 | 0.3155 | 0.3 |
| 50 | 2.88 | 16.8 | 0.205 | 0.3216 | 0.2 |
| 51 | 2.92 | 16.8 | 0.239 | 0.3217 | 0.2 |
| 52 | 2.96 | 16.8 | 0.226 | 0.3146 | 0.2 |
| 53 | 2.99 | 16.8 | 0.218 | 0.3160 | 0.2 |
| 54 | 3.03 | 16.8 | 0.253 | 0.3151 | 0.3 |
| 55 | 3.07 | 16.8 | 0.265 | 0.3249 | 0.3 |
| 56 | 3.11 | 16.7 | 0.253 | 0.3275 | 0.2 |
| 57 | 3.16 | 16.7 | 0.224 | 0.3446 | 0.2 |
| 58 | 3.19 | 16.7 | 0.204 | 0.3519 | 0.1 |
| 59 | 3.24 | 16.7 | 0.233 | 0.3512 | 0.2 |
| 60 | 3.28 | 16.7 | 0.233 | 0.3578 | 0.2 |
| 61 | 3.32 | 16.7 | 0.270 | 0.3558 | 0.3 |
| 62 | 3.36 | 16.7 | 0.239 | 0.3536 | 0.2 |
| 63 | 3.40 | 16.7 | 0.248 | 0.3426 | 0.2 |
| 64 | 3.45 | 16.7 | 0.301 | 0.3439 | 0.3 |
| 65 | 3.50 | 16.7 | 0.222 | 0.3547 | 0.2 |
| 66 | 3.55 | 16.6 | 0.213 | 0.3549 | 0.2 |
| 67 | 3.59 | 16.6 | 0.196 | 0.3552 | 0.1 |
| 68 | 3.63 | 16.6 | 0.180 | 0.3577 | 0.1 |
| 69 | 3.68 | 16.6 | 0.174 | 0.3587 | 0.1 |
| 70 | 3.72 | 16.6 | 0.196 | 0.3601 | 0.1 |
| 71 | 3.76 | 16.6 | 0.171 | 0.3652 | 0.1 |
| 72 | 3.80 | 16.6 | 0.171 | 0.3576 | 0.1 |
| 73 | 3.84 | 16.6 | 0.183 | 0.3535 | 0.1 |
| 74 | 3.88 | 16.6 | 0.186 | 0.3436 | 0.1 |
| 75 | 3.92 | 16.5 | 0.188 | 0.3329 | 0.1 |
| 76 | 3.95 | 16.5 | 0.190 | 0.3277 | 0.1 |
| 77 | 3.99 | 16.5 | 0.182 | 0.3332 | 0.1 |
| 78 | 4.02 | 16.5 | 0.167 | 0.3241 | 0.1 |
| 79 | 4.06 | 16.5 | 0.180 | 0.3326 | 0.1 |
| 80 | 4.10 | 16.5 | 0.230 | 0.3344 | 0.2 |
| 81 | 4.15 | 16.5 | 0.244 | 0.3509 | 0.2 |
| 82 | 4.20 | 16.5 | 0.248 | 0.3496 | 0.2 |
| 83 | 4.25 | 16.4 | 0.299 | 0.3646 | 0.3 |
| 84 | 4.31 | 16.4 | 0.307 | 0.3556 | 0.3 |
| 85 | 4.38 | 16.4 | 0.352 | 0.3397 | 0.4 |
| 86 | 4.44 | 16.4 | 0.297 | 0.3402 | 0.3 |
| 87 | 4.50 | 16.4 | 0.287 | 0.3403 | 0.3 |
| 88 | 4.54 | 16.4 | 0.263 | 0.3462 | 0.2 |
| 89 | 4.58 | 16.3 | 0.228 | 0.3391 | 0.2 |
| 90 | 4.63 | 16.3 | 0.258 | 0.3448 | 0.2 |
| 91 | 4.67 | 16.3 | 0.232 | 0.3467 | 0.2 |
| 92 | 4.71 | 16.3 | 0.252 | 0.3570 | 0.2 |
| 93 | 4.75 | 16.3 | 0.277 | 0.3557 | 0.2 |
| 94 | 4.80 | 16.3 | 0.228 | 0.3637 | 0.2 |
| 95 | 4.84 | 16.3 | 0.197 | 0.3815 | 0.1 |
| 96 | 4.88 | 16.3 | 0.192 | 0.3856 | 0.1 |
| 97 | 4.92 | 16.2 | 0.199 | 0.4013 | 0.1 |
| 98 | 4.96 | 16.2 | 0.199 | 0.3923 | 0.1 |
| 99 | 5.00 | 16.2 | 0.184 | 0.4001 | 0.1 |
| 100 | 5.04 | 16.2 | 0.209 | 0.4013 | 0.1 |
| 101 | 5.08 | 16.2 | 0.160 | 0.4130 | 0.1 |
| 102 | 5.13 | 16.2 | 0.179 | 0.4199 | 0.1 |
| 103 | 5.17 | 16.2 | 0.194 | 0.4196 | 0.1 |
| 104 | 5.21 | 16.1 | 0.196 | 0.4141 | 0.1 |
| 105 | 5.26 | 16.1 | 0.214 | 0.4028 | 0.1 |
| 106 | 5.31 | 16.1 | 0.222 | 0.3944 | 0.1 |
| 107 | 5.36 | 16.1 | 0.213 | 0.3978 | 0.1 |
| 108 | 5.41 | 16.1 | 0.172 | 0.4094 | 0.1 |
| 109 | 5.46 | 16.0 | 0.182 | 0.4290 | 0.1 |
| 110 | 5.52 | 16.0 | 0.171 | 0.4299 | 0.1 |
| 111 | 5.58 | 16.0 | 0.247 | 0.4138 | 0.2 |
| 112 | 5.63 | 16.0 | 0.226 | 0.4138 | 0.2 |
| 113 | 5.69 | 16.0 | 0.160 | 0.4260 | 0.1 |
| 114 | 5.74 | 15.9 | 0.168 | 0.4286 | 0.1 |
| 115 | 5.78 | 15.9 | 0.159 | 0.4278 | 0.1 |
| 116 | 5.83 | 15.9 | 0.157 | 0.4397 | 0.1 |
| 117 | 5.89 | 15.9 | 0.174 | 0.4463 | 0.1 |
| 118 | 5.96 | 15.9 | 0.269 | 0.4129 | 0.2 |
| 119 | 6.06 | 15.8 | 0.230 | 0.3781 | 0.2 |
| 120 | 6.15 | 15.8 | 0.298 | 0.3943 | 0.2 |
| 121 | 6.27 | 15.7 | 0.268 | 0.4164 | 0.2 |
| 122 | 6.34 | 15.7 | 0.186 | 0.4279 | 0.1 |
| 123 | 6.42 | 15.7 | 0.230 | 0.4674 | 0.1 |
| 124 | 6.46 | 15.6 | 0.220 | 0.4576 | 0.1 |
| 125 | 6.53 | 15.6 | 0.185 | 0.4363 | 0.1 |
| 126 | 6.58 | 15.6 | 0.140 | 0.5052 | 0.1 |
| 127 | 6.64 | 15.6 | 0.216 | 0.4471 | 0.1 |
| 128 | 6.74 | 15.5 | 0.264 | 0.4619 | 0.2 |
| 129 | 6.90 | 15.5 | 0.449 | 0.3321 | 0.7 |
| 130 | 7.09 | 15.4 | 0.523 | 0.3340 | 0.8 |
| 131 | 7.25 | 15.3 | 0.439 | 0.3039 | 0.8 |
| 132 | 7.38 | 15.2 | 0.168 | 0.2930 | 0.1 |
| 133 | 7.48 | 15.2 | 0.243 | 0.2917 | 0.3 |
| 134 | 7.55 | 15.2 | 0.186 | 0.2948 | 0.1 |
| 135 | 7.68 | 15.1 | 0.241 | 0.3083 | 0.2 |
| 136 | 7.82 | 15.0 | 0.321 | 0.3111 | 0.4 |
| 137 | 7.92 | 15.0 | 0.304 | 0.3066 | 0.3 |
| 138 | 8.02 | 14.9 | 0.149 | 0.3266 | 0.1 |
| 139 | 8.16 | 14.9 | 0.228 | 0.3197 | 0.2 |
| 140 | 8.34 | 14.8 | 0.190 | 0.2788 | 0.1 |
| 141 | 8.43 | 14.7 | 0.114 | 0.2412 | 0.1 |
| 142 | 8.57 | 14.6 | 0.068 | 0.2805 | 0.0 |
| 143 | 8.66 | 14.6 | 0.075 | 0.2316 | 0.0 |
| 144 | 8.79 | 14.5 | 0.094 | 0.2511 | 0.0 |

The heat capacity comes to 2.36 MJ/(m³ K), and the last column to 0.0617 W/(m K). The mean mode moves at 0.25 km/s and has a width of 0.32 THz, against a mean spacing between branches of 8.82/144 = 0.061 THz. Weighted by the particle conductivity, the median speed is 0.62 km/s, the median lifetime 0.81 ps and the median mean free path 0.45 nm.

### The conductivity

Conductivities are in W/(m K). x, y and z are the Cartesian axes in which the conventional cell's unit vectors are a = (1.000, −0.002, 0.004), b = (0.046, 0.999, −0.003), c = (0.099, 0.334, 0.937).

| T (K) | xx | yy | zz | yz | xz | xy | Mean as particles | Mean between branches | Mean in total | Width ÷ frequency, capped at 100%, mean by heat capacity |
| --- | --- | --- | --- | --- | --- | --- | --- | --- | --- | --- |
| 50 | 0.508 | 0.500 | 0.518 | 0.027 | 0.037 | −0.012 | 0.315 | 0.193 | 0.509 | 1.8% |
| 100 | 0.525 | 0.529 | 0.532 | 0.027 | 0.045 | −0.010 | 0.171 | 0.358 | 0.529 | 3.5% |
| 150 | 0.529 | 0.539 | 0.537 | 0.030 | 0.050 | −0.011 | 0.119 | 0.416 | 0.535 | 5.1% |
| 200 | 0.522 | 0.533 | 0.534 | 0.033 | 0.052 | −0.011 | 0.091 | 0.439 | 0.530 | 6.7% |
| 300 | 0.502 | 0.514 | 0.526 | 0.036 | 0.055 | −0.010 | 0.062 | 0.452 | 0.514 | 9.9% |
| 400 | 0.484 | 0.496 | 0.517 | 0.037 | 0.056 | −0.009 | 0.047 | 0.452 | 0.499 | 13.2% |
| 500 | 0.469 | 0.480 | 0.510 | 0.037 | 0.056 | −0.008 | 0.037 | 0.449 | 0.486 | 16.4% |
| 600 | 0.455 | 0.466 | 0.502 | 0.038 | 0.056 | −0.008 | 0.031 | 0.443 | 0.475 | 19.7% |
| 750 | 0.438 | 0.448 | 0.492 | 0.037 | 0.054 | −0.008 | 0.025 | 0.434 | 0.459 | 24.6% |
| 900 | 0.423 | 0.432 | 0.481 | 0.036 | 0.052 | −0.008 | 0.021 | 0.424 | 0.445 | 29.4% |

At 300 K the principal values are 0.444, 0.520 and 0.578, and the terms between branches give 88% of the mean. From 300 to 600 K the mean goes as T to the power −0.11, where particles with a classical heat capacity would give −1. The value at 50 K hangs on few modes, and is the least sure.

With the heat capacity C, the mean conductivity gives the diffusivity κ/C, which sets how fast a change of temperature spreads, and the effusivity √(κC), which sets how much heat a surface takes up.

| T (K) | κ (W/(m K)) | C (MJ/(m³ K)) | Diffusivity (mm²/s) | Effusivity (W √s/(m² K)) |
| --- | --- | --- | --- | --- |
| 100 | 0.529 | 1.78 | 0.296 | 970 |
| 300 | 0.514 | 2.36 | 0.218 | 1100 |
| 600 | 0.475 | 2.43 | 0.195 | 1070 |

### Which phonons carry it

| Frequency (THz) | Particle conductivity at 300 K (mW/(m K)) |
| --- | --- |
| 0.00 to 0.44 | 1.6 |
| 0.44 to 0.88 | 16.7 |
| 0.88 to 1.32 | 9.7 |
| 1.32 to 1.76 | 6.5 |
| 1.76 to 2.20 | 5.1 |
| 2.20 to 2.65 | 3.7 |
| 2.65 to 3.09 | 2.9 |
| 3.09 to 3.53 | 2.1 |
| 3.53 to 3.97 | 1.3 |
| 3.97 to 4.41 | 1.9 |
| 4.41 to 4.85 | 2.1 |
| 4.85 to 5.29 | 1.1 |
| 5.29 to 5.73 | 0.9 |
| 5.73 to 6.17 | 0.8 |
| 6.17 to 6.61 | 0.8 |
| 6.61 to 7.05 | 1.4 |
| 7.05 to 7.49 | 1.5 |
| 7.49 to 7.94 | 1.1 |
| 7.94 to 8.38 | 0.4 |
| 8.38 to 8.82 | 0.2 |

| Mean free path up to (nm) | Share of the particle conductivity |
| --- | --- |
| 0.060 | 0.8% |
| 0.12 | 8.3% |
| 0.24 | 29.9% |
| 0.48 | 51.5% |
| 0.96 | 64.0% |
| 1.9 | 73.6% |
| 3.9 | 81.6% |
| 7.7 | 94.7% |

Walls a distance L apart add a rate of about v/L to each mode. This is the mean conductivity with them, taking the terms between branches as unchanged, beside that of an isotopically pure crystal.

| T (K) | Large crystal | L = 10 nm | L = 30 nm | L = 100 nm | L = 1,000 nm | No isotopes |
| --- | --- | --- | --- | --- | --- | --- |
| 100 | 0.529 | 0.483 | 0.505 | 0.520 | 0.528 | 0.530 |
| 300 | 0.514 | 0.506 | 0.511 | 0.513 | 0.514 | 0.514 |
| 600 | 0.475 | 0.472 | 0.474 | 0.474 | 0.475 | 0.475 |

### Convergence

At 300 K, as means over directions in W/(m K):

| Run | Wave vectors | Range of the constants (Å) | As particles | Between branches | Total |
| --- | --- | --- | --- | --- | --- |
| Main | 96 | 5.59 | 0.062 | 0.452 | 0.514 |
| Coarser mesh | 45 | 5.59 | 0.059 | 0.448 | 0.508 |
| Coarser mesh and shorter range | 45 | 4.58 | 0.055 | 0.446 | 0.502 |

The runs' differences give an error bar on the mean at 300 K. Where the finer mesh gives more, what a mesh misses is taken to go as its spacing.

| Source | Arithmetic | Change (W/(m K)) |
| --- | --- | --- |
| Mesh, carried on to an endless one | (0.514 − 0.508)/(∛(96/45) − 1) | 0.021 |
| Range of the constants | 0.502 − 0.508 | −0.006 |

The root of the sum of their squares is 0.022 W/(m K).

A finite mesh misses the longest sound waves, and relaxation times treat collisions that keep the crystal momentum as if they resisted the flow. Both tend to make the value too low, and leaving out four-phonon scattering and defects makes it too high.

## The polymorph's values

| T (K) | Mean over directions (W/(m K)) | Share from coherence between branches | Spread among orderings |
| --- | --- | --- | --- |
| 100 | 0.534 | 68% | 0.0021 |
| 200 | 0.535 | 83% | 0.0018 |
| 300 | 0.517 | 88% | 0.0012 |
| 600 | 0.475 | 93% | 0.00029 |
| 900 | 0.445 | 95% | 0.000060 |

At 300 K the mean is 0.52 ± 0.03 W/(m K). That bar is the mean's alone, and covers the mesh and the range of the third-order constants, but those constants weren't tested against DFT for ordering F2-183 or ordering F2-567. It doesn't cover the harmonic supercell's size, four-phonon scattering, the shift of frequencies with temperature or defects, which may matter more.

At 300 K ordering F2-183 conducts 0.506, 0.520 and 0.550 W/(m K) along its conventional axes a, b and c. Half of its particle part comes from mean free paths under 0.45 nm, and grains of 30 nm would bring the average over the orderings down to 0.513 W/(m K).

The error bar is the weighted mean of the orderings' own, which are 0.035 for ordering F2-183 and 0.022 for ordering F2-567. In ordering F2-183 the modes' widths at 300 K average 10% of their frequencies, counting none as over 100%, and modes wider than their frequency hold 0.0% of the heat capacity. The theory takes the widths to be small, so the value is far rougher than its bar. This is the lattice's part alone. If it is a metal, as in the DFT that relaxed it, the electrons carry heat too and scatter the phonons, and both are left out. In ordering F2-567 the modes' widths at 300 K average 10% of their frequencies, counting none as over 100%, and modes wider than their frequency hold 0.0% of the heat capacity. The theory takes the widths to be small, so the value is far rougher than its bar. In ordering F2-183 57% of the rms force at 600 K isn't harmonic, so its values at that temperature and above are rough. For Zn in ordering F2-183 42% of the rms force isn't harmonic at 300 K, so that element's motion is rough from there. In ordering F2-567 54% of the rms force at 600 K isn't harmonic, so its values at that temperature and above are rough. For Zn in ordering F2-567 44% of the rms force isn't harmonic at 300 K, so that element's motion is rough from there. The values are for a perfect crystal, and assume that the phase survives at each temperature.


These are the first run's values, on a mesh. Those of the later run, with no mesh, replace them.

## Warnings and later runs

These are from the report's output for this calculation, and apply here too.

The mesh misses the longest sound waves, which its part of the bar doesn't cover. The Lorentzian lines also overstate the terms between branches, most of all when hot.

Further known sources of error: the mesh of k-points or wave vectors.
